# Phonons of Ag2Se in DFT: AlAg10B5Se6S8

Calculated with VASP (r²SCAN+rVV10) and phonopy.

## The displacements

| Run | Atom | Displacement (Å) | Energy above the undisplaced cell (meV) | Restoring force over displacement (eV/Å²) | Electronic steps |
| --- | --- | --- | --- | --- | --- |
| 1 | Se 1 | 0.0000 −0.0137 0.0146 | 1.09 | 5.726 | 9 |
| 2 | Se 1 | 0.0000 −0.0137 −0.0146 | 0.93 | 5.605 | 9 |
| 3 | Se 1 | 0.0157 0.0124 0.0000 | 0.98 | 4.825 | 9 |
| 4 | Ag 17 | 0.0000 −0.0137 0.0146 | 0.59 | 3.238 | 9 |
| 5 | Ag 17 | 0.0000 −0.0137 −0.0146 | 0.35 | 2.304 | 9 |
| 6 | Ag 17 | 0.0157 0.0124 0.0000 | 0.38 | 1.906 | 9 |
| 7 | Ag 21 | 0.0000 −0.0137 0.0146 | 0.63 | 2.502 | 9 |
| 8 | Ag 21 | 0.0000 −0.0137 −0.0146 | 0.49 | 3.207 | 9 |
| 9 | Ag 21 | 0.0157 0.0124 0.0000 | 0.78 | 3.796 | 9 |
| 10 | Se 1 | 0.0000 0.0137 −0.0146 | 1.20 | 5.716 | 9 |
| 11 | Se 1 | 0.0000 0.0137 0.0146 | 1.32 | 5.658 | 9 |
| 12 | Se 1 | −0.0157 −0.0124 0.0000 | 0.96 | 4.893 | 9 |
| 13 | Ag 17 | 0.0000 0.0137 −0.0146 | 0.68 | 3.172 | 9 |
| 14 | Ag 17 | 0.0000 0.0137 0.0146 | 0.55 | 2.258 | 9 |
| 15 | Ag 17 | −0.0157 −0.0124 0.0000 | 0.38 | 1.934 | 9 |
| 16 | Ag 21 | 0.0000 0.0137 −0.0146 | 0.38 | 2.637 | 9 |
| 17 | Ag 21 | 0.0000 0.0137 0.0146 | 0.78 | 3.148 | 9 |
| 18 | Ag 21 | −0.0157 −0.0124 0.0000 | 0.71 | 3.670 | 9 |

## The run that the report quotes

```
DAV:   3    -0.832975024641E+03    0.63521E-02   -0.12958E-01 17824   0.106E+00    0.105E+00
DAV:   4    -0.832970906790E+03    0.41179E-02   -0.37196E-02 16624   0.922E-01    0.208E-01
DAV:   5    -0.832970427761E+03    0.47903E-03   -0.38057E-03 17064   0.351E-01    0.914E-02
DAV:   6    -0.832970436534E+03   -0.87729E-05   -0.11260E-03 19328   0.852E-02    0.419E-02
DAV:   7    -0.832970466649E+03   -0.30115E-04   -0.72840E-05 15768   0.431E-02    0.216E-02
DAV:   8    -0.832970504877E+03   -0.38228E-04   -0.34317E-05 14896   0.169E-02    0.255E-03
DAV:   9    -0.832970504843E+03    0.33731E-07   -0.29260E-06  7344   0.769E-03
   1 F= -.83297050E+03 E0= -.83296732E+03  d E =-.637300E-02
```

```
  FREE ENERGIE OF THE ION-ELECTRON SYSTEM (eV)
  ---------------------------------------------------
  free  energy   TOTEN  =      -832.97050484 eV

  energy  without entropy=     -832.96413184  energy(sigma->0) =     -832.96731834
 POSITION                                       TOTAL-FORCE (eV/Angst)
 -----------------------------------------------------------------------------------
      3.91529     -0.05594     -1.23036        -0.009710      0.073160     -0.084656
      8.37092     -0.04228     -1.24497         0.006808     -0.008248     -0.004674
      3.91529     -7.07982     -1.24497         0.006979     -0.010266     -0.003120
      8.37092     -0.04228      6.27851         0.006641     -0.008455     -0.004845
      0.54034     -3.56105     -2.51677        -0.008144     -0.009697      0.005212
      4.99597     -3.56105     -2.51677        -0.004716     -0.015103      0.000327
      0.54034    -10.59859     -2.51677        -0.005133     -0.010493      0.005931
      4.99597     -3.56105      5.00671        -0.011992     -0.024356      0.009181
      1.68748    -10.51403      1.24497         0.007545      0.010013      0.005505
      6.14311      3.56105      1.24497         0.005650      0.008481      0.004206
      1.68748     -3.47649      1.24497         0.003869      0.002709      0.007318
      6.14311     -3.47649      1.24497         0.010103      0.004495      0.009158
      2.76815     -6.99526     -5.00671        -0.010813      0.009480      0.006258
      7.22378      0.04228      2.51677        -0.005525      0.006748     -0.004784
      2.76815     -6.99526      2.51677        -0.001633      0.009597      0.005848
      7.22378      0.04228     -5.00671        -0.005873      0.005272     -0.003397
      0.05787     -8.94140      2.79894         0.005039     -0.005625     -0.001395
      4.51350     -1.90386     -4.72454         0.007016     -0.006020      0.000514
      0.05787     -8.94140     -4.72454         0.005171     -0.004466     -0.002573
      4.51350     -1.90386      2.79894         0.006148     -0.006644      0.000109
      3.03099     -4.35515     -4.11924        -0.001500     -0.001198     -0.009347
      7.48662      2.68239      3.40424        -0.000989     -0.000695     -0.008410
      3.03099     -4.35515      3.40424        -0.001261     -0.001832     -0.007926
      7.48662     -4.35515      3.40424         0.000045     -0.000216     -0.009698
      2.16995     -5.13368     -0.96280        -0.005967      0.006436      0.000012
      6.62558     -5.13368     -0.96280        -0.005751      0.006845     -0.001386
      2.16995     -5.13368      6.56068         0.006958     -0.010608     -0.005292
      6.62558      1.90386     -0.96280        -0.007104      0.006258     -0.003246
      0.80318     -6.20116     -3.40424        -0.000747      0.000462      0.009302
      5.25881     -6.20116     -3.40424        -0.000464      0.000916      0.008642
      0.80318     -6.20116      4.11924        -0.000987      0.000634      0.010835
      5.25881      0.83638     -3.40424        -0.021593     -0.005253      0.035977
      3.65245     -2.68239     -0.35750        -0.005830     -0.021436     -0.000975
      8.10808     -2.68239     -0.35750         0.001928     -0.000653     -0.008699
      3.65245     -9.71993     -0.35750        -0.000013      0.000150     -0.008765
      8.10808      4.35515     -0.35750         0.002361     -0.000455     -0.009059
      4.39776      1.61491      0.96280        -0.003379     -0.001226      0.003199
      8.85339      1.61491      0.96280        -0.006088     -0.004793      0.001138
      4.39776     -5.42263      0.96280        -0.004547     -0.005463      0.000293
      8.85339     -5.42263      0.96280        -0.006964     -0.005387      0.000838
      1.42464     -7.87392      0.35750         0.001018     -0.002516      0.007442
      5.88027     -7.87392      0.35750         0.000757      0.000648      0.009350
      1.42464     -0.83638      0.35750        -0.001672     -0.001370      0.009329
      5.88027     -0.83638      0.35750         0.030058     -0.006394      0.031906
      2.28568     -1.61491     -2.79894         0.005451      0.006007     -0.006600
      6.74131     -1.61491     -2.79894         0.005347      0.006657      0.000628
      2.28568     -8.65245     -2.79894         0.006091      0.007142     -0.000637
      6.74131     -1.61491      4.72454         0.007414      0.006759      0.001024
 -----------------------------------------------------------------------------------
    total drift:                                0.002191     -0.004685     -0.000116
```

## Frequencies at the wave vectors that the supercell holds, in THz

(0.500, 0.000, 0.000): 0.58 0.58 1.08 1.08 1.30 1.30 1.49 1.49 1.58 1.58 1.67 1.67 2.01 2.01 2.22 2.22 2.37 2.37 2.71 2.71 3.09 3.09 3.35 3.35 3.66 3.66 3.84 3.84 4.80 4.80 5.17 5.17 5.38 5.38 5.56 5.56

(0.250, 0.500, 0.500): 0.72 0.72 0.86 0.86 1.24 1.24 1.27 1.27 1.64 1.64 1.72 1.72 2.09 2.09 2.23 2.23 2.48 2.48 2.53 2.53 3.10 3.10 3.12 3.12 4.14 4.14 4.18 4.18 4.66 4.66 4.84 4.84 5.34 5.34 5.36 5.36

Further known sources of error: the form of the fit or interpolation.
